# A search for the first reaction for S2: K3TaNbRuO9

Its self-consistent runs, the preliminary ones and those for corrections included. Energies and band edges depend on the cutoff and k-points, and different programs and functionals share no zero
| Program | Functional | Cutoff (eV) | Cell | Å³/atom | k-points | Energy (eV) | Pressure (GPa) | Largest force (eV/Å) |
| --- | --- | --- | --- | --- | --- | --- | --- | --- |
| VASP | r2scan+rvv10 (spin) | 500 | K1Nb1O3 | 13.095 | 16 | −65.56003 |  | 0.2388 |
| VASP | r2scan+rvv10 | 600 | K1Nb1O3 | 12.877 | 12 | −65.57891 | 0.092 | 0.0191 |
| VASP | r2scan+rvv10 | 600 | K1Nb1O3 | 12.877 | 58 | −65.58123 | 0.087 | 0.0522 |
| VASP | r2scan+rvv10 (spin) | 500 | K4Ru4O12 | 12.959 | 8 | −230.00231 |  | 1.0168 |
| VASP | r2scan+rvv10 | 600 | K4Ru4O12 | 12.900 | 8 | −230.11108 | −0.011 | 0.0075 |
| VASP | r2scan+rvv10 | 600 | K4Ru4O12 | 12.900 | 21 | −230.07662 | 0.029 | 0.0884 |
| VASP | r2scan+rvv10 (spin) | 500 | K4Ru4O12 | 12.900 | 10 | −229.99069 |  | 0.1852 |
| VASP | r2scan+rvv10 | 500 | K4Ru4O12 | 12.900 | 10 | −229.99069 |  | 0.1873 |
| VASP | r2scan+rvv10 (spin) | 500 | K4Ru4O12 | 12.900 | 10 | −230.72428 |  | 1.0348 |
| VASP | r2scan+rvv10 (spin) | 500 | K4Ru4O12 | 12.900 | 10 | −230.32019 |  | 1.1472 |
| VASP | r2scan+rvv10 (spin) | 500 | K4Ru4O12 | 12.900 | 10 | −229.99069 |  | 0.1865 |
| VASP | r2scan+rvv10 (spin) | 500 | K8Ru8O24 | 12.900 | 16 | −460.47542 |  | 1.5211 |
| VASP | r2scan+rvv10 | 500 | K4Ru4O12 | 12.900 | 14 | −230.01980 |  | 0.0838 |
| VASP | r2scan+rvv10 (spin) | 500 | K8Ru8O24 | 12.900 | 16 | −460.03873 |  | 0.0813 |
| VASP | r2scan+rvv10 (spin) | 600 | K4Ru4O12 | 12.961 | 8 | −230.53245 | −0.061 | 0.0338 |
| VASP | r2scan+rvv10 (spin) | 600 | K4Ru4O12 | 12.995 | 6 | −230.86012 | −0.007 | 0.0162 |
| VASP | r2scan+rvv10 (spin) | 600 | K8Ru8O24 | 13.038 | 6 | −460.95816 | 0.028 | 0.0076 |
| VASP | r2scan+rvv10 (spin) | 500 | K1Ta1O3 | 12.738 | 10 | −91.10489 |  | 0.0000 |
| VASP | r2scan+rvv10 | 600 | K1Ta1O3 | 12.627 | 8 | −91.10720 | 0.061 | 0.0000 |
| VASP | r2scan+rvv10 | 600 | K1Ta1O3 | 12.627 | 28 | −91.11709 | 0.030 | 0.0000 |
| VASP | r2scan+rvv10 (spin) | 500 | K4H12O8 | 10.525 | 11 | −151.63287 |  | 0.1219 |
| VASP | r2scan+rvv10 | 600 | K4H12O8 | 9.944 | 8 | −151.75785 | 0.000 | 0.0102 |
| VASP | r2scan+rvv10 | 600 | K4H12O8 | 9.944 | 32 | −151.75839 | −0.110 | 0.0099 |
| VASP | r2scan+rvv10 (spin) | 500 | K8Ru12O28 | 12.731 | 6 | −591.97239 |  | 1.0547 |
| VASP | r2scan+rvv10 (spin) | 600 | K8Ru12O28 | 12.539 | 9 | −592.81652 | 0.036 | 0.0172 |
| VASP | r2scan+rvv10 | 500 | K8Ru12O28 | 12.539 | 12 | −590.85028 |  | 1.1970 |
| VASP | r2scan+rvv10 (spin) | 500 | K8Ru12O28 | 12.539 | 12 | −592.69782 |  | 0.1414 |
| VASP | r2scan+rvv10 (spin) | 500 | K8Ru12O28 | 12.539 | 12 | −592.58410 |  | 0.4498 |
| VASP | r2scan+rvv10 (spin) | 500 | K8Ru12O28 | 12.539 | 12 | −591.54378 |  | 0.8100 |
| VASP | r2scan+rvv10 (spin) | 500 | K8Ru12O28 | 12.539 | 12 | −592.69783 |  | 0.1437 |
| VASP | r2scan+rvv10 (spin) | 500 | K8Ru12O28 | 12.539 | 12 | −591.57056 |  | 0.8055 |
| VASP | r2scan+rvv10 (spin) | 500 | K8Ru12O28 | 12.539 | 12 | −592.39543 |  | 0.4272 |
| VASP | r2scan+rvv10 (spin) | 500 | K8Ru12O28 | 12.539 | 12 | −592.28739 |  | 0.6075 |
| VASP | r2scan+rvv10 (spin) | 500 | K8Ru12O28 | 12.539 | 12 | −592.35842 |  | 0.4221 |
| VASP | r2scan+rvv10 (spin) | 600 | K8Ru12O28 | 12.555 | 9 | −592.70532 | −0.004 | 0.0234 |
| VASP | r2scan+rvv10 | 600 | K8Ru12O28 | 12.487 | 9 | −591.54250 | −0.008 | 0.0301 |
| VASP | r2scan+rvv10 (spin) | 600 | K8Ru12O28 | 12.555 | 24 | −592.70186 | 0.007 | 0.0656 |
| VASP | r2scan+rvv10 (spin) | 600 | K8Ru12O28 | 12.539 | 24 | −592.82064 | 0.024 | 0.1510 |
| VASP | r2scan+rvv10 (spin) | 500 | K2Ta1Nb1O6 | 12.782 | 12 | −156.63288 |  | 0.0736 |
| VASP | r2scan+rvv10 | 600 | K2Ta1Nb1O6 | 12.655 | 9 | −156.63969 | 0.014 | 0.0073 |
| VASP | r2scan+rvv10 | 600 | K2Ta1Nb1O6 | 12.655 | 30 | −156.66327 | 0.000 | 0.0042 |
| VASP | r2scan+rvv10 (spin) | 500 | K4Ta3Nb1O12 | 12.767 | 5 | −338.87024 |  | 0.0249 |
| VASP | r2scan+rvv10 | 600 | K4Ta3Nb1O12 | 12.642 | 4 | −338.79997 | 0.046 | 0.0093 |
| VASP | r2scan+rvv10 | 600 | K4Ta3Nb1O12 | 12.642 | 16 | −338.89680 | 0.005 | 0.0047 |
| VASP | r2scan+rvv10 (spin) | 500 | Ru2O4 | 10.396 | 15 | −80.16348 |  | 0.1386 |
| VASP | r2scan+rvv10 | 600 | Ru2O4 | 10.327 | 24 | −80.19025 | −0.016 | 0.0177 |
| VASP | r2scan+rvv10 (spin) | 500 | Ru2O4 | 10.327 | 33 | −80.16431 |  | 0.0301 |
| VASP | r2scan+rvv10 | 500 | Ru2O4 | 10.327 | 33 | −80.16432 |  | 0.0307 |
| VASP | r2scan+rvv10 (spin) | 500 | Ru2O4 | 10.327 | 33 | −80.23112 |  | 0.1119 |
| VASP | r2scan+rvv10 (spin) | 500 | Ru4O8 | 10.327 | 18 | −160.34612 |  | 0.3555 |
| VASP | r2scan+rvv10 (spin) | 500 | Ru4O8 | 10.327 | 32 | −160.32042 |  | 0.1981 |
| VASP | r2scan+rvv10 (spin) | 500 | Ru4O8 | 10.327 | 17 | −160.34830 |  | 0.3839 |
| VASP | r2scan+rvv10 (spin) | 600 | Ru4O8 | 10.333 | 13 | −160.41012 | 0.024 | 0.0025 |
| VASP | r2scan+rvv10 (spin) | 600 | Ru4O8 | 10.324 | 13 | −160.40806 | −0.023 | 0.0008 |
| VASP | r2scan+rvv10 (spin) | 600 | Ru2O4 | 10.422 | 24 | −80.24957 | 0.023 | 0.0257 |
| VASP | r2scan+rvv10 (spin) | 600 | Ru2O4 | 10.422 | 84 | −80.25477 | −0.007 | 0.0274 |
| VASP | r2scan+rvv10 (spin) | 500 | K4Nb2O8H2 | 13.261 | 16 | −174.86888 |  | 0.1189 |
| VASP | r2scan+rvv10 | 600 | K4Nb2O8H2 | 13.051 | 11 | −174.91898 | 0.017 | 0.0149 |
| VASP | r2scan+rvv10 | 600 | K4Nb2O8H2 | 13.051 | 38 | −174.91853 | −0.003 | 0.0473 |
| VASP | r2scan+rvv10 (spin) | 500 | K2Ta1Nb1O6 | 12.785 | 8 | −156.64348 |  | 0.0045 |
| VASP | r2scan+rvv10 | 600 | K2Ta1Nb1O6 | 12.658 | 4 | −156.63773 | 0.007 | 0.0101 |
| VASP | r2scan+rvv10 | 600 | K2Ta1Nb1O6 | 12.658 | 16 | −156.66071 | −0.008 | 0.0066 |
